# Powder patterns and thermal motion: Na4MnSiPt2Pb4CSeF36, polymorph S72

DFT here is VASP in r²SCAN+rVV10.

The nominal charges in Na4MnSiPt2Pb4CSeF36 are Na +1, Mn +4, Si +4, Pt +4, Pb +2, C +4, Se +4 and F -1.

Conventional cell of polymorph S72 at 300 K, from DFT's static cell and the learned potential's expansion by zero-point and thermal motion together
| Space group | a (Å) | b | c | α (°) | β | γ |
| --- | --- | --- | --- | --- | --- | --- |
| P1 | 7.839 | 10.429 | 10.412 | 80.7 | 69.0 | 68.7 |

Its highest X-ray peaks from 2θ = 3.1° to 70°, simulated for a wavelength of 1.5406 Å and lines 0.12° wide, each given by the reflection that adds the most at its top, and how far the learned potential's own cell would shift that
| h k l | d (Å) | 2θ (°) | Peak's height (highest = 100) | Shift in 2θ (°) |
| --- | --- | --- | --- | --- |
| 0 1 0 | 9.708 | 9.10 | 81 | −0.02 |
| 0 1 −1 | 6.745 | 13.11 | 100 | 0.01 |
| 1 1 −1 | 4.835 | 18.34 | 41 | −0.02 |
| 0 2 2 | 3.497 | 25.45 | 56 | −0.19 |
| 2 2 2 | 3.386 | 26.30 | 64 | −0.11 |
| 0 3 −1 | 3.037 | 29.38 | 72 | 0.00 |

Mean square displacements in S72 at 300 K, in the learned potential (Å²)
| C | F | Na | Si | Mn | Se | Pt | Pb |
| --- | --- | --- | --- | --- | --- | --- | --- |
| 0.0413 | 0.0324 | 0.0208 | 0.0134 | 0.0130 | 0.0230 | 0.0122 | 0.0151 |

Limits and warnings
Texture, absorption, anomalous scattering and diffuse scattering are left out.
The neutron pattern is the nuclei's alone, with no magnetic lines.
With the force constants interpolated between the supercell's own wave vectors, S72 has imaginary modes down to 0.22i THz, which are left out of any sum that meets them. At q = (0, 1/8, 1/8) in the conventional cell's reciprocal axes, interpolation gives 0.22i THz, and a supercell that holds that wave vector gives 0.23 THz. So that mode is an artefact of the interpolation.
In S72 45% of the rms force at 300 K isn't harmonic, so its values at that temperature and above are rough.
No separate long-range electric term is added to the phonons, so the splitting of longitudinal from transverse optical modes is missing at Γ and rough near it.
Fluorescence from Mn would raise the background at this wavelength (copper Kα₁).
